# Phonons of S235 in DFT: Fr5Hg

Calculated with VASP (r²SCAN+rVV10) and phonopy.

## The displacements

| Run | Atom | Displacement (Å) | Energy above the undisplaced cell (meV) | Restoring force over displacement (eV/Å²) | Electronic steps |
| --- | --- | --- | --- | --- | --- |
| 1 | Hg 1 | 0.0200 −0.0001 0.0001 | 0.90 | 1.385 | 14 |
| 2 | Hg 1 | 0.0010 0.0200 0.0001 | 0.23 | 1.181 | 14 |
| 3 | Hg 1 | 0.0024 0.0000 0.0199 | 0.57 | 0.923 | 14 |
| 4 | Hg 3 | 0.0200 −0.0001 0.0001 | −0.38 | 1.365 | 14 |
| 5 | Hg 3 | 0.0010 0.0200 0.0001 | 0.10 | 1.193 | 14 |
| 6 | Hg 3 | 0.0024 0.0000 0.0199 | −0.23 | 0.974 | 14 |
| 7 | Fr 5 | 0.0200 −0.0001 0.0001 | 0.37 | 0.706 | 14 |
| 8 | Fr 5 | 0.0010 0.0200 0.0001 | 0.19 | 0.724 | 14 |
| 9 | Fr 5 | 0.0024 0.0000 0.0199 | 0.32 | 0.681 | 14 |
| 10 | Fr 7 | 0.0200 −0.0001 0.0001 | 0.08 | 0.355 | 14 |
| 11 | Fr 7 | 0.0010 0.0200 0.0001 | 0.05 | 0.330 | 14 |
| 12 | Fr 7 | 0.0024 0.0000 0.0199 | 0.07 | 0.322 | 15 |
| 13 | Fr 9 | 0.0200 −0.0001 0.0001 | 0.09 | 0.339 | 15 |
| 14 | Fr 9 | 0.0010 0.0200 0.0001 | 0.23 | 0.345 | 14 |
| 15 | Fr 9 | 0.0024 0.0000 0.0199 | 0.13 | 0.319 | 14 |
| 16 | Fr 11 | 0.0200 −0.0001 0.0001 | 0.09 | 0.414 | 14 |
| 17 | Fr 11 | 0.0010 0.0200 0.0001 | 0.12 | 0.399 | 14 |
| 18 | Fr 11 | 0.0024 0.0000 0.0199 | 0.25 | 0.435 | 15 |
| 19 | Fr 13 | 0.0200 −0.0001 0.0001 | 0.02 | 0.704 | 14 |
| 20 | Fr 13 | 0.0010 0.0200 0.0001 | 0.27 | 0.697 | 14 |
| 21 | Fr 13 | 0.0024 0.0000 0.0199 | 0.07 | 0.694 | 14 |
| 22 | Fr 15 | 0.0200 −0.0001 0.0001 | 0.31 | 0.709 | 14 |
| 23 | Fr 15 | 0.0010 0.0200 0.0001 | 0.20 | 0.745 | 14 |
| 24 | Fr 15 | 0.0024 0.0000 0.0199 | −0.01 | 0.706 | 14 |
| 25 | Fr 17 | 0.0200 −0.0001 0.0001 | 0.10 | 0.706 | 14 |
| 26 | Fr 17 | 0.0010 0.0200 0.0001 | 0.09 | 0.705 | 14 |
| 27 | Fr 17 | 0.0024 0.0000 0.0199 | 0.24 | 0.699 | 14 |
| 28 | Fr 19 | 0.0200 −0.0001 0.0001 | −0.20 | 0.411 | 14 |
| 29 | Fr 19 | 0.0010 0.0200 0.0001 | 0.23 | 0.397 | 14 |
| 30 | Fr 19 | 0.0024 0.0000 0.0199 | 0.04 | 0.440 | 14 |
| 31 | Fr 21 | 0.0200 −0.0001 0.0001 | 0.16 | 0.333 | 15 |
| 32 | Fr 21 | 0.0010 0.0200 0.0001 | −0.12 | 0.351 | 14 |
| 33 | Fr 21 | 0.0024 0.0000 0.0199 | 0.06 | 0.309 | 14 |
| 34 | Fr 23 | 0.0200 −0.0001 0.0001 | 0.01 | 0.347 | 14 |
| 35 | Fr 23 | 0.0010 0.0200 0.0001 | −0.08 | 0.332 | 14 |
| 36 | Fr 23 | 0.0024 0.0000 0.0199 | −0.18 | 0.319 | 14 |
| 37 | Hg 1 | −0.0200 0.0001 −0.0001 | −0.36 | 1.304 | 14 |
| 38 | Hg 1 | −0.0010 −0.0200 −0.0001 | 0.27 | 1.254 | 14 |
| 39 | Hg 1 | −0.0024 −0.0000 −0.0199 | −0.21 | 0.897 | 14 |
| 40 | Hg 3 | −0.0200 0.0001 −0.0001 | 0.95 | 1.383 | 14 |
| 41 | Hg 3 | −0.0010 −0.0200 −0.0001 | 0.40 | 1.244 | 14 |
| 42 | Hg 3 | −0.0024 −0.0000 −0.0199 | 0.61 | 0.868 | 14 |
| 43 | Fr 5 | −0.0200 0.0001 −0.0001 | −0.09 | 0.702 | 14 |
| 44 | Fr 5 | −0.0010 −0.0200 −0.0001 | 0.10 | 0.706 | 14 |
| 45 | Fr 5 | −0.0024 −0.0000 −0.0199 | −0.05 | 0.679 | 14 |
| 46 | Fr 7 | −0.0200 0.0001 −0.0001 | 0.07 | 0.355 | 14 |
| 47 | Fr 7 | −0.0010 −0.0200 −0.0001 | 0.09 | 0.328 | 14 |
| 48 | Fr 7 | −0.0024 −0.0000 −0.0199 | 0.05 | 0.314 | 14 |
| 49 | Fr 9 | −0.0200 0.0001 −0.0001 | 0.05 | 0.341 | 14 |
| 50 | Fr 9 | −0.0010 −0.0200 −0.0001 | −0.09 | 0.351 | 14 |
| 51 | Fr 9 | −0.0024 −0.0000 −0.0199 | −0.01 | 0.304 | 14 |
| 52 | Fr 11 | −0.0200 0.0001 −0.0001 | 0.07 | 0.406 | 14 |
| 53 | Fr 11 | −0.0010 −0.0200 −0.0001 | 0.04 | 0.400 | 14 |
| 54 | Fr 11 | −0.0024 −0.0000 −0.0199 | −0.07 | 0.449 | 14 |
| 55 | Fr 13 | −0.0200 0.0001 −0.0001 | 0.26 | 0.701 | 14 |
| 56 | Fr 13 | −0.0010 −0.0200 −0.0001 | 0.01 | 0.723 | 14 |
| 57 | Fr 13 | −0.0024 −0.0000 −0.0199 | 0.21 | 0.684 | 15 |
| 58 | Fr 15 | −0.0200 0.0001 −0.0001 | −0.03 | 0.717 | 14 |
| 59 | Fr 15 | −0.0010 −0.0200 −0.0001 | 0.09 | 0.718 | 14 |
| 60 | Fr 15 | −0.0024 −0.0000 −0.0199 | 0.30 | 0.716 | 14 |
| 61 | Fr 17 | −0.0200 0.0001 −0.0001 | 0.18 | 0.708 | 15 |
| 62 | Fr 17 | −0.0010 −0.0200 −0.0001 | 0.20 | 0.731 | 14 |
| 63 | Fr 17 | −0.0024 −0.0000 −0.0199 | 0.04 | 0.700 | 14 |
| 64 | Fr 19 | −0.0200 0.0001 −0.0001 | 0.36 | 0.409 | 14 |
| 65 | Fr 19 | −0.0010 −0.0200 −0.0001 | −0.07 | 0.398 | 15 |
| 66 | Fr 19 | −0.0024 −0.0000 −0.0199 | 0.13 | 0.429 | 14 |
| 67 | Fr 21 | −0.0200 0.0001 −0.0001 | −0.03 | 0.340 | 15 |
| 68 | Fr 21 | −0.0010 −0.0200 −0.0001 | 0.26 | 0.346 | 14 |
| 69 | Fr 21 | −0.0024 −0.0000 −0.0199 | 0.06 | 0.304 | 14 |
| 70 | Fr 23 | −0.0200 0.0001 −0.0001 | 0.14 | 0.360 | 15 |
| 71 | Fr 23 | −0.0010 −0.0200 −0.0001 | 0.21 | 0.332 | 14 |
| 72 | Fr 23 | −0.0024 −0.0000 −0.0199 | 0.31 | 0.325 | 14 |

## The run that the report quotes

```
DAV:   8    -0.143499312527E+04   -0.20427E-03   -0.26042E-04  4080   0.493E-02    0.474E-02
DAV:   9    -0.143499333688E+04   -0.21161E-03   -0.39098E-04  3272   0.547E-02    0.209E-02
DAV:  10    -0.143499335277E+04   -0.15889E-04   -0.69903E-05  4024   0.202E-02    0.258E-02
DAV:  11    -0.143499335954E+04   -0.67772E-05   -0.75548E-06  2984   0.813E-03    0.175E-02
DAV:  12    -0.143499337225E+04   -0.12708E-04   -0.22730E-05  2784   0.136E-02    0.838E-03
DAV:  13    -0.143499337482E+04   -0.25689E-05   -0.11488E-05  3136   0.108E-02    0.212E-03
DAV:  14    -0.143499337536E+04   -0.53992E-06   -0.11670E-06  2328   0.440E-03
   1 F= -.14349934E+04 E0= -.14349338E+04  d E =-.119171E+00
```

```
  FREE ENERGIE OF THE ION-ELECTRON SYSTEM (eV)
  ---------------------------------------------------
  free  energy   TOTEN  =     -1434.99337536 eV

  energy  without entropy=    -1434.87420395  energy(sigma->0) =    -1434.93378966
 POSITION                                       TOTAL-FORCE (eV/Angst)
 -----------------------------------------------------------------------------------
      6.18325      1.98830      8.85892        -0.051743      0.002800     -0.015610
     11.42209      1.96778      8.87375        -0.023278      0.003010     -0.016445
      3.53094      1.99316      7.10345         0.031792      0.004524      0.021141
      8.78977      1.97256      7.11834         0.033259      0.004454      0.013627
      1.46978      9.91727      6.05278        -0.010302     -0.002753     -0.008552
      6.72862      9.89667      6.06767        -0.010413     -0.002876     -0.008573
      3.96308      7.30861      2.20759        -0.000116      0.001470     -0.002031
      9.22191      7.28801      2.22249        -0.000042      0.001476     -0.002158
      3.56793      4.48432     17.38284        -0.001251     -0.005820     -0.003386
      8.82677      4.46372     17.39774        -0.001246     -0.005800     -0.003305
      6.12966      1.99201     13.15694         0.000299     -0.001520     -0.006181
     11.38850      1.97141     13.17183        -0.000617     -0.001568     -0.006156
      3.52638      4.70590      9.94692         0.008084     -0.008944      0.001929
      8.78521      4.68531      9.96181         0.008452     -0.001430      0.004872
      4.08871      9.92987      9.99991        -0.006136      0.000947      0.007536
      9.34754      9.90928     10.01480        -0.006113     -0.006915      0.010597
      6.16714      4.67554      6.01794         0.002792      0.003295     -0.005756
     11.42597      4.65494      6.03283         0.002898      0.003357     -0.005714
      3.49353      2.00776      2.82062         0.013415     -0.008420     -0.001451
      8.75237      1.98716      2.83551         0.013454     -0.008429     -0.001164
      3.74316     10.14186     17.37486        -0.004849      0.007942      0.000119
      9.00199     10.12126     17.38975        -0.004855      0.007910      0.000234
      6.30500      7.26848     13.76924         0.003420      0.006616      0.013238
     11.56384      7.24788     13.78413         0.003097      0.006675      0.013189
 -----------------------------------------------------------------------------------
    total drift:                               -0.000267     -0.001816      0.002885
```

## Frequencies at the wave vectors that the supercell holds, in THz

(0.500, 0.000, 0.000): 0.27 0.32 0.32 0.37 0.45 0.49 0.51 0.51 0.53 0.58 0.60 0.61 0.62 0.64 0.66 0.70 0.72 0.78 0.82 0.85 0.85 0.87 0.87 0.89 0.92 0.94 0.95 0.96 1.00 1.01 1.12 1.12 1.36 1.37 1.55 1.58
